# More states and competing phases in DFT: KLuBr4

DFT here is VASP in r²SCAN+rVV10.

S9, as DFT relaxed it:
P21/c; a 6.761, b 13.720, c 9.637, α 90.0, β 117.1, γ 90.0
K 4e 0.424 0.318 0.436
Lu 4e 0.168 0.530 0.872
Br 4e 0.116 0.372 0.041
Br 4e 0.833 0.471 0.611
Br 4e 0.475 0.084 0.334
Br 4e 0.241 0.692 0.752
K has 7 Br at 3.26–3.75 Å; Lu has 6 Br at 2.64–2.86 Å.

The relaxation of S9 on the coarser k-mesh, printed by the script:
step   energy/eV  volume/Å³  force/(eV/Å)  pressure/GPa  cycles
   1   -439.9315    799.547        0.1111         0.319      12
   2  -439.92059    783.658        0.1151         0.634      14
   3   -439.9506    796.148        0.0136         0.022      15

VASP's OSZICAR for S9, on the final 4×3×2 k-mesh:
       N       E                     dE             d eps       ncg     rms          rms(c)
DAV:   1    -0.439976744126E+03   -0.43998E+03   -0.44811E+00  5865   0.103E+01    0.216E+00
DAV:   2    -0.439964857527E+03    0.11887E-01   -0.47917E-01  7770   0.511E+00    0.137E+00
DAV:   3    -0.439970348420E+03   -0.54909E-02   -0.75834E-02  7470   0.100E+00    0.566E-01
DAV:   4    -0.439973938012E+03   -0.35896E-02   -0.85529E-03  7140   0.562E-01    0.191E-01
DAV:   5    -0.439975110232E+03   -0.11722E-02   -0.14581E-03  6705   0.268E-01    0.999E-02
DAV:   6    -0.439975218622E+03   -0.10839E-03   -0.52620E-04  6780   0.129E-01    0.344E-02
DAV:   7    -0.439975449582E+03   -0.23096E-03   -0.15008E-04  6750   0.433E-02    0.113E-02
DAV:   8    -0.439975436377E+03    0.13205E-04   -0.79889E-06  3870   0.131E-02    0.446E-03
DAV:   9    -0.439975455149E+03   -0.18773E-04   -0.22758E-06  3540   0.810E-03    0.109E-03
DAV:  10    -0.439975454664E+03    0.48488E-06   -0.10495E-06  3435   0.672E-03
   1 F= -.43997545E+03 E0= -.43997545E+03  d E =-.333698E-55

S10, as DFT relaxed it:
P-1; a 6.709, b 9.222, c 20.291, α 80.6, β 85.2, γ 77.3
K 2i 0.696 0.345 0.793
K 2i 0.298 0.977 0.883
K 2i 0.211 0.673 0.459
Lu 2i 0.960 0.934 0.697
Lu 2i 0.287 0.413 0.962
Lu 2i 0.462 0.261 0.370
Br 2i 0.170 0.367 0.846
Br 2i 0.777 0.969 0.817
Br 2i 0.323 0.790 0.754
Br 2i 0.023 0.696 0.964
Br 2i 0.580 0.166 0.959
Br 2i 0.040 0.208 0.680
Br 2i 0.880 0.644 0.703
Br 2i 0.427 0.419 0.090
Br 2i 0.717 0.695 0.510
Br 2i 0.824 0.110 0.426
Br 2i 0.448 0.468 0.652
Br 2i 0.383 0.972 0.375
K has 7 or 8 Br at 3.27–3.87 Å; Lu has 6 Br at 2.66–2.85 Å.

The relaxation of S10 on the coarser k-mesh, printed by the script:
step   energy/eV  volume/Å³  force/(eV/Å)  pressure/GPa  cycles
   1  -659.86025   1208.163        0.1045         0.313      13
   2  -659.84081   1184.147        0.1069         0.602      13
   3  -659.88515   1206.424        0.0132         0.004      15

VASP's OSZICAR for S10, on the final 4×3×2 k-mesh:
       N       E                     dE             d eps       ncg     rms          rms(c)
DAV:   1    -0.659857585867E+03   -0.65986E+03   -0.68547E+00  7260   0.924E+00    0.238E+00
DAV:   2    -0.659884021058E+03   -0.26435E-01   -0.82673E-01  9350   0.636E+00    0.179E+00
DAV:   3    -0.659907854621E+03   -0.23834E-01   -0.29783E-01 10590   0.157E+00    0.965E-01
DAV:   4    -0.659908244801E+03   -0.39018E-03   -0.43894E-02 10710   0.165E+00    0.309E-01
DAV:   5    -0.659910863272E+03   -0.26185E-02   -0.20186E-02 10900   0.114E+00    0.183E-01
DAV:   6    -0.659911400988E+03   -0.53772E-03   -0.58387E-03  9390   0.282E-01    0.110E-01
DAV:   7    -0.659912037200E+03   -0.63621E-03   -0.15335E-03  9890   0.293E-01    0.306E-02
DAV:   8    -0.659912043498E+03   -0.62979E-05   -0.29830E-04  9950   0.173E-01    0.162E-02
DAV:   9    -0.659912066552E+03   -0.23054E-04   -0.28232E-04  8070   0.777E-02    0.146E-02
DAV:  10    -0.659912117717E+03   -0.51165E-04   -0.93484E-05  5720   0.115E-01    0.768E-03
DAV:  11    -0.659912124474E+03   -0.67571E-05   -0.11181E-04  6360   0.375E-02    0.555E-03
DAV:  12    -0.659912124865E+03   -0.39148E-06   -0.23026E-05  5200   0.169E-02
   1 F= -.65991212E+03 E0= -.65991212E+03  d E =-.452355E-34

S13, as DFT relaxed it:
P1; a 6.798, b 7.049, c 34.147, α 93.4, β 90.3, γ 90.2
K 0.402 0.153 0.458
K 0.897 0.362 0.035
K 0.666 0.087 0.284
K 0.165 0.430 0.210
K 0.392 0.703 0.961
K 0.904 0.810 0.532
K 0.217 0.883 0.708
K 0.744 0.914 0.778
Lu 0.787 0.682 0.405
Lu 0.281 0.832 0.089
Lu 0.282 0.556 0.338
Lu 0.780 0.958 0.156
Lu 0.773 0.228 0.907
Lu 0.297 0.279 0.586
Lu 0.270 0.107 0.841
Lu 0.799 0.394 0.655
Br 0.119 0.466 0.410
Br 0.952 0.642 0.115
Br 0.950 0.774 0.333
Br 0.110 0.148 0.131
Br 0.457 0.872 0.379
Br 0.614 0.049 0.084
Br 0.612 0.367 0.364
Br 0.447 0.741 0.161
Br 0.623 0.563 0.470
Br 0.409 0.518 0.049
Br 0.449 0.674 0.273
Br 0.653 0.272 0.196
Br 0.916 0.997 0.445
Br 0.111 0.947 0.024
Br 0.153 0.243 0.298
Br 0.948 0.841 0.221
Br 0.104 0.011 0.912
Br 0.970 0.085 0.612
Br 0.929 0.308 0.834
Br 0.129 0.587 0.631
Br 0.442 0.417 0.883
Br 0.633 0.493 0.583
Br 0.596 0.910 0.867
Br 0.462 0.182 0.658
Br 0.611 0.113 0.973
Br 0.421 0.965 0.546
Br 0.421 0.234 0.775
Br 0.677 0.719 0.692
Br 0.907 0.543 0.947
Br 0.127 0.402 0.523
Br 0.170 0.779 0.801
Br 0.939 0.258 0.720
K has 6 to 8 Br at 3.16–3.87 Å; Lu has 6 Br at 2.64–2.83 Å.

The relaxation of S13 on the coarser k-mesh, printed by the script:
step   energy/eV  volume/Å³  force/(eV/Å)  pressure/GPa  cycles
   1  -879.72784   1635.385        0.1153         0.313      13
   2  -879.70806   1668.292        0.1114          0.06      16
   3  -879.75737   1633.296        0.0142         0.023      16

VASP's OSZICAR for S13, on the final 4×4×1 k-mesh:
       N       E                     dE             d eps       ncg     rms          rms(c)
DAV:   1    -0.879709883767E+03   -0.87971E+03   -0.87190E+00  7304   0.117E+01    0.209E+00
DAV:   2    -0.879765818323E+03   -0.55935E-01   -0.11006E+00  9824   0.593E+00    0.250E+00
DAV:   3    -0.879789356642E+03   -0.23538E-01   -0.23719E-01  9280   0.124E+00    0.206E+00
DAV:   4    -0.879794984241E+03   -0.56276E-02   -0.59587E-02  9408   0.238E+00    0.671E-01
DAV:   5    -0.879799657004E+03   -0.46728E-02   -0.31133E-02 10288   0.107E+00    0.240E-01
DAV:   6    -0.879799891489E+03   -0.23448E-03   -0.79647E-03  9416   0.835E-01    0.967E-02
DAV:   7    -0.879801123098E+03   -0.12316E-02   -0.85488E-03  8936   0.367E-01    0.658E-02
DAV:   8    -0.879801232083E+03   -0.10899E-03   -0.14965E-03  7200   0.203E-01    0.589E-02
DAV:   9    -0.879801256705E+03   -0.24623E-04   -0.30069E-04  6224   0.192E-01    0.352E-02
DAV:  10    -0.879801277174E+03   -0.20469E-04   -0.33173E-04  6584   0.119E-01    0.160E-02
DAV:  11    -0.879801322468E+03   -0.45294E-04   -0.19691E-04  7008   0.744E-02    0.843E-03
DAV:  12    -0.879801335165E+03   -0.12697E-04   -0.73264E-05  5128   0.251E-02
   1 F= -.87980134E+03 E0= -.87980134E+03  d E =-.188682E-35

S15, as DFT relaxed it:
P1; a 6.741, b 7.087, c 33.881, α 87.4, β 89.2, γ 89.3
K 0.559 0.866 0.458
K 0.091 0.650 0.034
K 0.326 0.940 0.284
K 0.829 0.591 0.210
K 0.595 0.301 0.959
K 0.086 0.144 0.536
K 0.833 0.100 0.707
K 0.361 0.376 0.785
Lu 0.191 0.344 0.405
Lu 0.710 0.183 0.088
Lu 0.697 0.471 0.338
Lu 0.210 0.058 0.156
Lu 0.225 0.771 0.906
Lu 0.710 0.557 0.589
Lu 0.730 0.898 0.838
Lu 0.209 0.687 0.654
Br 0.851 0.556 0.411
Br 0.037 0.373 0.114
Br 0.034 0.257 0.332
Br 0.883 0.868 0.129
Br 0.527 0.154 0.379
Br 0.380 0.966 0.083
Br 0.362 0.661 0.365
Br 0.541 0.275 0.161
Br 0.342 0.456 0.472
Br 0.579 0.494 0.048
Br 0.531 0.357 0.273
Br 0.341 0.747 0.195
Br 0.064 0.024 0.442
Br 0.886 0.067 0.023
Br 0.829 0.783 0.299
Br 0.034 0.174 0.221
Br 0.887 0.985 0.912
Br 0.874 0.872 0.625
Br 0.070 0.686 0.832
Br 0.045 0.372 0.618
Br 0.559 0.581 0.878
Br 0.368 0.763 0.577
Br 0.394 0.088 0.865
Br 0.321 0.008 0.684
Br 0.390 0.885 0.971
Br 0.876 0.694 0.523
Br 0.578 0.787 0.772
Br 0.551 0.481 0.666
Br 0.092 0.459 0.945
Br 0.598 0.236 0.560
Br 0.857 0.218 0.802
Br 0.044 0.550 0.721
K has 7 or 8 Br at 3.26–3.88 Å; Lu has 6 Br at 2.65–2.84 Å.

The relaxation of S15 on the coarser k-mesh, printed by the script:
step   energy/eV  volume/Å³  force/(eV/Å)  pressure/GPa  cycles
   1  -879.73943   1618.608        0.1088          0.32      13
   2  -879.71492   1651.168        0.1041         0.079      14
   3  -879.77081    1616.54        0.0095             0      18

VASP's OSZICAR for S15, on the final 4×4×1 k-mesh:
       N       E                     dE             d eps       ncg     rms          rms(c)
DAV:   1    -0.879716965702E+03   -0.87972E+03   -0.84114E+00  6444   0.118E+01    0.224E+00
DAV:   2    -0.879776029602E+03   -0.59064E-01   -0.10712E+00  8808   0.625E+00    0.261E+00
DAV:   3    -0.879805835141E+03   -0.29806E-01   -0.30897E-01  9832   0.130E+00    0.213E+00
DAV:   4    -0.879809168163E+03   -0.33330E-02   -0.76403E-02  9248   0.214E+00    0.707E-01
DAV:   5    -0.879813950122E+03   -0.47820E-02   -0.31570E-02  9816   0.118E+00    0.299E-01
DAV:   6    -0.879814410155E+03   -0.46003E-03   -0.10640E-02  9064   0.767E-01    0.109E-01
DAV:   7    -0.879816100560E+03   -0.16904E-02   -0.12413E-02  8776   0.324E-01    0.111E-01
DAV:   8    -0.879816224429E+03   -0.12387E-03   -0.21681E-03  8424   0.237E-01    0.784E-02
DAV:   9    -0.879816227137E+03   -0.27080E-05   -0.79869E-04  6368   0.127E-01    0.522E-02
DAV:  10    -0.879816251523E+03   -0.24386E-04   -0.17571E-04  6160   0.106E-01    0.352E-02
DAV:  11    -0.879816273951E+03   -0.22428E-04   -0.11173E-04  7240   0.136E-01    0.151E-02
DAV:  12    -0.879816272820E+03    0.11309E-05   -0.79411E-05  5112   0.771E-02
   1 F= -.87981627E+03 E0= -.87981627E+03  d E =-.271259E-26

S117, as DFT relaxed it:
Pbca; a 8.607, b 8.803, c 19.263, α 90.0, β 90.0, γ 90.0
K 8c 0.736 0.761 0.684
Lu 8c 0.332 0.506 0.587
Br 8c 0.069 0.021 0.722
Br 8c 0.568 0.318 0.918
Br 8c 0.572 0.697 0.896
Br 8c 0.331 0.002 0.943
K has 8 Br at 3.25–3.74 Å; Lu has 7 Br at 2.75–2.96 Å.

The relaxation of S117 on the coarser k-mesh, printed by the script:
step   energy/eV  volume/Å³  force/(eV/Å)  pressure/GPa  cycles
   1   -879.5305   1448.232         0.083          0.45      12
   2  -879.52566    1477.38        0.0801        -0.029      14
   3  -879.56412   1459.536        0.0111          0.04      14

VASP's OSZICAR for S117, on the final 3×3×2 k-mesh:
       N       E                     dE             d eps       ncg     rms          rms(c)
DAV:   1    -0.879529157243E+03   -0.87953E+03   -0.93829E+00  6750   0.123E+01    0.238E+00
DAV:   2    -0.879600129547E+03   -0.70972E-01   -0.19798E+00  8235   0.610E+00    0.202E+00
DAV:   3    -0.879584837679E+03    0.15292E-01   -0.19982E-01  7845   0.132E+00    0.139E+00
DAV:   4    -0.879571587936E+03    0.13250E-01   -0.11640E-01  8055   0.859E-01    0.300E-01
DAV:   5    -0.879577170270E+03   -0.55823E-02   -0.56809E-02  7695   0.566E-01    0.260E-01
DAV:   6    -0.879576607732E+03    0.56254E-03   -0.68034E-03  7275   0.254E-01    0.145E-01
DAV:   7    -0.879576746536E+03   -0.13880E-03   -0.38689E-03  7335   0.104E-01    0.435E-02
DAV:   8    -0.879576610316E+03    0.13622E-03   -0.31698E-04  7860   0.773E-02    0.249E-02
DAV:   9    -0.879576688912E+03   -0.78596E-04   -0.19014E-04  6705   0.489E-02    0.178E-02
DAV:  10    -0.879576701151E+03   -0.12239E-04   -0.25613E-04  6885   0.363E-02    0.135E-02
DAV:  11    -0.879576673918E+03    0.27233E-04   -0.29991E-05  4545   0.180E-02    0.730E-03
DAV:  12    -0.879576679606E+03   -0.56872E-05   -0.19259E-05  3405   0.126E-02
   1 F= -.87957668E+03 E0= -.87957668E+03  d E =-.193003E-18

K3Lu2Br9, as DFT relaxed it:
P21/c; a 14.235, b 10.316, c 14.895, α 90.0, β 119.6, γ 90.0
K 4e 0.331 0.440 0.954
K 4e 0.405 0.484 0.653
K 4e 0.951 0.529 0.643
Lu 4e 0.242 0.779 0.753
Lu 4e 0.245 0.140 0.716
Br 4e 0.685 0.015 0.101
Br 4e 0.435 0.657 0.857
Br 4e 0.209 0.256 0.541
Br 4e 0.341 0.934 0.666
Br 4e 0.841 0.389 0.405
Br 4e 0.129 0.202 0.263
Br 4e 0.076 0.957 0.645
Br 4e 0.435 0.260 0.832
Br 4e 0.846 0.174 0.644
K has 7 or 8 Br at 3.23–3.57 Å; Lu has 6 Br at 2.64–2.88 Å.

The relaxation of K3Lu2Br9 on the coarser k-mesh, printed by the script:
step   energy/eV  volume/Å³  force/(eV/Å)  pressure/GPa  cycles
   1  -981.25275   1892.252        0.1321         0.307      14
   2  -981.23106   1930.344         0.128         0.001      20
   3  -981.28109   1899.255        0.0249         0.378      18
   4  -981.13293   1945.831        0.2499        -0.828      17
   5  -981.27241   1915.173        0.0474        -0.203      17
   6  -981.27823   1910.277        0.0194         0.258      25
   7  -981.27601   1913.216        0.0092        -0.141      20
   8  -981.28133   1899.255        0.0084         0.055      15
   9  -981.24544   1937.487        0.0095        -0.298      18
  10  -981.28122   1901.554        0.0096         0.055      15

VASP's OSZICAR for K3Lu2Br9, on the final 3×2×2 k-mesh:
       N       E                     dE             d eps       ncg     rms          rms(c)
DAV:   1    -0.981280549106E+03   -0.98128E+03   -0.10260E+01  5952   0.956E+00    0.264E+00
DAV:   2    -0.981294038397E+03   -0.13489E-01   -0.10761E+00  8056   0.587E+00    0.302E+00
DAV:   3    -0.981312882218E+03   -0.18844E-01   -0.20026E-01  8336   0.112E+00    0.236E+00
DAV:   4    -0.981315812398E+03   -0.29302E-02   -0.52408E-02  7536   0.402E+00    0.734E-01
DAV:   5    -0.981322672205E+03   -0.68598E-02   -0.59092E-02  9432   0.904E-01    0.380E-01
DAV:   6    -0.981321078282E+03    0.15939E-02   -0.64925E-03  8592   0.971E-01    0.205E-01
DAV:   7    -0.981321912344E+03   -0.83406E-03   -0.75394E-03  8840   0.173E+00    0.870E-02
DAV:   8    -0.981322382619E+03   -0.47027E-03   -0.47295E-03  7720   0.418E-01    0.597E-02
DAV:   9    -0.981322729362E+03   -0.34674E-03   -0.39960E-03  6496   0.172E-01    0.655E-02
DAV:  10    -0.981322570054E+03    0.15931E-03   -0.55847E-04  5208   0.647E-01    0.329E-02
DAV:  11    -0.981322697154E+03   -0.12710E-03   -0.82565E-04  7952   0.895E-02    0.312E-02
DAV:  12    -0.981322747822E+03   -0.50668E-04   -0.67796E-05  5096   0.246E-01    0.125E-02
DAV:  13    -0.981322764941E+03   -0.17119E-04   -0.67619E-05  4104   0.634E-02    0.741E-03
DAV:  14    -0.981322773782E+03   -0.88406E-05   -0.83461E-05  4248   0.612E-02
   1 F= -.98132277E+03 E0= -.98132277E+03  d E =-.189604E-13

K3LuBr6, as DFT relaxed it:
P21/c; a 13.592, b 8.041, c 12.964, α 90.0, β 110.9, γ 90.0
K 4e 0.681 0.946 0.231
K 4e 0.889 0.950 0.625
K 4e 0.682 0.414 0.394
Lu 2d 0.500 0.000 0.500
Lu 2a 0.000 0.500 0.500
Br 4e 0.500 0.132 0.303
Br 4e 0.669 0.198 0.613
Br 4e 0.843 0.671 0.348
Br 4e 0.357 0.236 0.502
Br 4e 0.106 0.799 0.577
Br 4e 0.101 0.025 0.853
K has 7 or 8 Br at 3.11–3.70 Å; Lu has 6 Br at 2.71–2.79 Å.

The relaxation of K3LuBr6 on the coarser k-mesh, printed by the script:
step   energy/eV  volume/Å³  force/(eV/Å)  pressure/GPa  cycles
   1  -642.84761   1318.974        0.0859         0.232       8
   2  -642.83174   1345.525        0.0825        -0.103      13
   3  -642.86124   1323.997        0.0039         0.001      14

VASP's OSZICAR for K3LuBr6, on the final 3×2×2 k-mesh:
       N       E                     dE             d eps       ncg     rms          rms(c)
DAV:   1    -0.642863751549E+03   -0.64286E+03   -0.71080E+00  4695   0.102E+01    0.290E+00
DAV:   2    -0.642872377489E+03   -0.86259E-02   -0.64795E-01  6810   0.496E+00    0.186E+00
DAV:   3    -0.642883012263E+03   -0.10635E-01   -0.76319E-02  6690   0.111E+00    0.527E-01
DAV:   4    -0.642886554831E+03   -0.35426E-02   -0.12860E-02  5835   0.591E-01    0.255E-01
DAV:   5    -0.642887895759E+03   -0.13409E-02   -0.26707E-03  6135   0.174E-01    0.135E-01
DAV:   6    -0.642888428956E+03   -0.53320E-03   -0.28526E-04  6150   0.842E-02    0.176E-02
DAV:   7    -0.642888509119E+03   -0.80163E-04   -0.59703E-05  4365   0.234E-02    0.808E-03
DAV:   8    -0.642888516233E+03   -0.71143E-05   -0.75167E-06  3000   0.149E-02
   1 F= -.64288852E+03 E0= -.64288852E+03  d E =-.796019E-12

KLu2Br7, as DFT relaxed it:
P-1; a 6.722, b 6.979, c 14.350, α 96.6, β 93.4, γ 98.8
K 2i 0.802 0.212 0.468
Lu 2i 0.734 0.606 0.270
Lu 2i 0.383 0.943 0.868
Br 2i 0.935 0.499 0.653
Br 2i 0.939 0.961 0.235
Br 2i 0.593 0.285 0.825
Br 2i 0.492 0.254 0.290
Br 2i 0.176 0.590 0.899
Br 2i 0.724 0.878 0.967
Br 2i 0.349 0.250 0.555
K has 5 Br at 3.13–3.40 Å; Lu has 6 Br at 2.67–2.79 Å.

The relaxation of KLu2Br7 on the coarser k-mesh, printed by the script:
step   energy/eV  volume/Å³  force/(eV/Å)  pressure/GPa  cycles
   1  -389.35194    670.885        0.1009         0.728      19
   2  -389.34362    684.375        0.0975         0.117      16
   3  -389.36292    674.722        0.0536        -0.065      14
   4  -389.36421    670.914        0.0471        -0.057      15
   5  -389.35944    660.684         0.023          0.14      16
   6  -389.35735    658.718        0.0029         0.221      15

VASP's OSZICAR for KLu2Br7, on the final 4×4×2 k-mesh:
       N       E                     dE             d eps       ncg     rms          rms(c)
DAV:   1    -0.389341498200E+03   -0.38934E+03   -0.37459E+00  6296   0.937E+00    0.164E+00
DAV:   2    -0.389352265453E+03   -0.10767E-01   -0.60199E-01  8200   0.616E+00    0.113E+00
DAV:   3    -0.389358002100E+03   -0.57366E-02   -0.12446E-01  8512   0.119E+00    0.736E-01
DAV:   4    -0.389355607547E+03    0.23946E-02   -0.27035E-02  9032   0.794E-01    0.176E-01
DAV:   5    -0.389357388134E+03   -0.17806E-02   -0.17251E-02  7664   0.426E-01    0.135E-01
DAV:   6    -0.389357373797E+03    0.14337E-04   -0.16596E-03  8104   0.206E-01    0.961E-02
DAV:   7    -0.389357586313E+03   -0.21252E-03   -0.85745E-04  8168   0.160E-01    0.165E-02
DAV:   8    -0.389357650264E+03   -0.63951E-04   -0.19658E-04  8048   0.637E-02    0.159E-02
DAV:   9    -0.389357657049E+03   -0.67849E-05   -0.10330E-04  7392   0.530E-02    0.765E-03
DAV:  10    -0.389357653335E+03    0.37141E-05   -0.53677E-05  6520   0.277E-02
   1 F= -.38935765E+03 E0= -.38935765E+03  d E =-.116129E-41

KBr, as DFT relaxed it:
Fm-3m; a 6.537, b 6.537, c 6.537, α 90.0, β 90.0, γ 90.0
K 4a 0.000 0.000 0.000
Br 4b 0.500 0.000 0.000
K has 6 Br at 3.27 Å.

The relaxation of KBr on the coarser k-mesh, printed by the script:
step  energy/eV  volume/Å³  force/(eV/Å)  pressure/GPa  cycles
   1  -25.18875     72.197             0        -0.514       8
   2  -25.19206     70.763             0        -0.199      10
   3  -25.19262     69.832             0         0.026       9

VASP's OSZICAR for KBr, on the final 6×6×6 k-mesh:
       N       E                     dE             d eps       ncg     rms          rms(c)
DAV:   1    -0.251946465816E+02   -0.25195E+02   -0.36414E-01  1024   0.287E+00    0.641E-01
DAV:   2    -0.251926082624E+02    0.20383E-02   -0.76314E-03  1584   0.383E-01    0.387E-01
DAV:   3    -0.251925947486E+02    0.13514E-04   -0.32552E-03  1536   0.209E-01    0.134E-01
DAV:   4    -0.251925973201E+02   -0.25715E-05   -0.12112E-04  1376   0.534E-02    0.911E-02
DAV:   5    -0.251926521050E+02   -0.54785E-04   -0.68126E-05  1120   0.370E-02    0.193E-02
DAV:   6    -0.251926525729E+02   -0.46792E-06   -0.29734E-06  1584   0.707E-03
   1 F= -.25192653E+02 E0= -.25192653E+02  d E =-.393434E-33

Lu2Br3, as DFT relaxed it:
C2/m; a 16.593, b 3.762, c 10.603, α 90.0, β 121.1, γ 90.0
Lu 4i 0.924 0.000 0.544
Lu 4i 0.131 0.500 0.781
Br 4i 0.337 0.500 0.989
Br 4i 0.222 0.500 0.618
Br 4i 0.956 0.500 0.766
Lu has 4 or 5 Br at 2.82–2.96 Å.

The relaxation of Lu2Br3 on the coarser k-mesh, printed by the script:
step   energy/eV  volume/Å³  force/(eV/Å)  pressure/GPa  cycles
   1  -243.89446    298.199        0.3078         0.173      11
   2  -243.91786     292.26        0.2961         0.516      17
   3  -243.97232    285.424        0.1263          0.34      16
   4  -243.98506    282.212        0.0297         0.024      14
   5  -243.98478    282.524        0.0327         0.025      12
   6  -243.98593    283.225        0.0053        -0.011      14

VASP's OSZICAR for Lu2Br3, on the final 6×3×3 k-mesh:
       N       E                     dE             d eps       ncg     rms          rms(c)
DAV:   1    -0.244028085208E+03   -0.24403E+03   -0.29021E+00  5736   0.102E+01    0.118E+00
DAV:   2    -0.243984570740E+03    0.43514E-01   -0.49273E-01  6728   0.106E+01    0.668E-01
DAV:   3    -0.243981374036E+03    0.31967E-02   -0.12593E-01  6440   0.296E+00    0.438E-01
DAV:   4    -0.243985276014E+03   -0.39020E-02   -0.28833E-02  6152   0.261E+00    0.219E-01
DAV:   5    -0.243986698079E+03   -0.14221E-02   -0.73071E-03  6112   0.933E-01    0.735E-02
DAV:   6    -0.243987591066E+03   -0.89299E-03   -0.37966E-03  5224   0.314E-01    0.294E-02
DAV:   7    -0.243987509568E+03    0.81498E-04   -0.24460E-04  6816   0.127E-01    0.151E-02
DAV:   8    -0.243987557129E+03   -0.47561E-04   -0.14719E-04  5472   0.718E-02    0.850E-03
DAV:   9    -0.243987560115E+03   -0.29866E-05   -0.75309E-05  4480   0.826E-02    0.108E-02
DAV:  10    -0.243987547255E+03    0.12861E-04   -0.31683E-06  3224   0.205E-02    0.657E-03
DAV:  11    -0.243987535994E+03    0.11260E-04   -0.98136E-07  2720   0.351E-02    0.219E-03
DAV:  12    -0.243987534354E+03    0.16403E-05   -0.14864E-06  2688   0.110E-02
   1 F= -.24398753E+03 E0= -.24398753E+03  d E =-.560161E-28

LuBr, as DFT relaxed it:
R-3m; a 3.680, b 3.680, c 29.200, α 90.0, β 90.0, γ 120.0
Lu 6c 0.000 0.000 0.879
Br 6c 0.667 0.333 0.945
Lu has 3 Br at 2.85 Å.

The relaxation of LuBr on the coarser k-mesh, printed by the script:
step   energy/eV  volume/Å³  force/(eV/Å)  pressure/GPa  cycles
   1  -105.84551    129.028        0.3369         0.423      11
   2  -105.84442    131.625        0.3328        -0.126      17
   3  -105.86188    128.231        0.1254         0.301      18
   4  -105.87966    124.795         0.199         0.363      17
   5  -105.90662     119.77        0.2871         0.603      16
   6  -105.92801    114.863        0.3481         0.997      18
   7  -105.93443    111.539        0.3405          0.85      13
   8  -105.94601    114.967         0.227        -0.012      15
   9  -105.94895    114.671         0.136        -0.038      14
  10  -105.95064    114.124        0.0013        -0.021      13

VASP's OSZICAR for LuBr, on the final 11×11×4 k-mesh:
       N       E                     dE             d eps       ncg     rms          rms(c)
DAV:   1    -0.105990883785E+03   -0.10599E+03   -0.10771E+00 15370   0.790E+00    0.876E-01
DAV:   2    -0.105968610743E+03    0.22273E-01   -0.14483E-01 17802   0.552E+00    0.328E-01
DAV:   3    -0.105970370507E+03   -0.17598E-02   -0.25927E-02 16164   0.898E-01    0.221E-01
DAV:   4    -0.105972251966E+03   -0.18815E-02   -0.28315E-03 19524   0.564E-01    0.103E-01
DAV:   5    -0.105973070822E+03   -0.81886E-03   -0.77231E-04 18378   0.178E-01    0.132E-02
DAV:   6    -0.105973080065E+03   -0.92435E-05   -0.84694E-05 17688   0.103E-01    0.850E-03
DAV:   7    -0.105973108442E+03   -0.28377E-04   -0.14985E-05 17612   0.415E-02    0.419E-03
DAV:   8    -0.105973101814E+03    0.66276E-05   -0.27004E-06 12298   0.211E-02    0.169E-03
DAV:   9    -0.105973097219E+03    0.45954E-05   -0.60384E-07  8568   0.526E-03    0.110E-03
DAV:  10    -0.105973099524E+03   -0.23053E-05   -0.30727E-07  8214   0.730E-03    0.668E-04
DAV:  11    -0.105973098476E+03    0.10482E-05   -0.94247E-08  7932   0.385E-03
   1 F= -.10597310E+03 E0= -.10595266E+03  d E =-.408692E-01
